# Carrier masses: K4TlSb6AuO18, polymorph S28

The nominal charges in K4TlSb6AuO18 are K +1, Tl +1, Sb +5, Au +1 and O -2.

Band edges (VASP, r²SCAN without spin–orbit coupling; interpolated by BoltzTraP2)
| State | Share that it stands for at 300 K | k-points | Valence top (eV) | Conduction bottom (eV) | Gap (eV) | Fit's miss at held-out points (meV) |
| --- | --- | --- | --- | --- | --- | --- |
| S28 | 1.00 | 182 | 3.303 | 5.544 | 2.240 | 0.3 |

Effective masses at 300 K and a net doping of 10¹⁷ per cm³, in mₑ (BoltzTraP2; the conductivity mass is the harmonic mean of three perpendicular axes; k and [u v w], a lattice direction within 8°, refer to the cell that was run, which may be oblique and unlike the conventional one, and directions in round brackets are Cartesian in its frame; ± is the largest change with a tenth of the k-points left out)
| State | Carriers | Edge's character in the run that relaxed the cell | Edge at k | Valleys there, with spin | Band's width (eV) | Conductivity mass | Lightest | Heaviest | Density-of-states mass |
| --- | --- | --- | --- | --- | --- | --- | --- | --- | --- |
| S28 | holes | Au d 34%, O p 30%, Tl s 25% | (0.5, 0.5, 0) | 2 | 0.25 | 3.22 ± 0.01 | 1.4 along [1 0 0] | over 30 along [−1 0 2] | 3.6 |
| S28 | electrons | Sb s 33%, O p 31%, O s 19% | (0, 0, 0.5) | 2 | 0.63 | 0.788 ± 0.001 | 0.50 along (0.29, 0.96, 0.00) | over 30 along [−1 0 2] | 1.4 |

The undoped crystal, with the gap for atoms at rest widened by 1.92 eV, as the dielectric-dependent hybrid of r²SCAN widens it
| State | T (K) | Gap (eV) | N_c (per cm³) | N_v (per cm³) | Carriers of each kind (per cm³) |
| --- | --- | --- | --- | --- | --- |
| S28 | 300 | 4.16 | 4.0×10¹⁹ | 1.7×10²⁰ | 9.6×10⁻¹⁶ |
| S28 | 600 | 4.16 | 8.8×10¹⁹ | 4.0×10²⁰ | 640 |
| S28 | 900 | 4.16 | 1.5×10²⁰ | 6.2×10²⁰ | 6.8×10⁸ |

The doped crystal at 300 K with one time between collisions (none for a conductivity mass over 3, and no Hall factor across an axis with such a mass)
| State | Carriers | Hall factor at 10¹⁷, for a field along the lightest, middle and heaviest axes |
| --- | --- | --- |
| S28 | electrons | none, none, 1.03 |

No mobility from the Boltzmann equation
For holes: The holes' conductivity mass is over 3 electron masses, so they would go only about an atomic spacing between collisions, and band transport doesn't describe them.
For electrons: It would need the static permittivity and the elastic constants of this cell from DFT.

Wall time and hardware
VASP, r²SCAN, the density and the bands at 182 k-points, with their fit; 60 atoms; 17812 s on 60 CPUs (Intel Xeon)
BoltzTraP2, four fits of the bands with their transport sums; 60 atoms; 11 s on 4 CPUs (AMD EPYC)
BoltzTraP2, one fit with the sums for the Hall factor; 60 atoms; 2 s on 16 CPUs (AMD EPYC)
